# Phonons of F1-1 in DFT: CsRbTlCoCl6

Calculated with VASP (r²SCAN+rVV10) and phonopy.

## The displacements

| Run | Atom | Displacement (Å) | Energy above the undisplaced cell (meV) | Restoring force over displacement (eV/Å²) | Electronic steps |
| --- | --- | --- | --- | --- | --- |
| 1 | Cl 1 | 0.0200 0.0001 0.0000 | 0.48 | 2.312 | 35 |
| 2 | Cl 1 | −0.0055 0.0192 0.0000 | 0.43 | 2.342 | 35 |
| 3 | Cl 1 | −0.0040 −0.0103 0.0167 | 2.04 | 8.875 | 36 |
| 4 | Cl 2 | 0.0200 0.0001 0.0000 | 1.03 | 3.649 | 39 |
| 5 | Cl 2 | −0.0055 0.0192 0.0000 | 1.20 | 4.640 | 36 |
| 6 | Cl 2 | −0.0040 −0.0103 0.0167 | 0.47 | 3.903 | 38 |
| 7 | Cl 3 | 0.0200 0.0001 0.0000 | 0.93 | 3.998 | 39 |
| 8 | Cl 3 | −0.0055 0.0192 0.0000 | 0.66 | 5.783 | 37 |
| 9 | Cl 3 | −0.0040 −0.0103 0.0167 | 0.31 | 1.854 | 35 |
| 10 | Cl 4 | 0.0200 0.0001 0.0000 | 0.42 | 2.224 | 39 |
| 11 | Cl 4 | −0.0055 0.0192 0.0000 | 0.63 | 2.061 | 41 |
| 12 | Cl 4 | −0.0040 −0.0103 0.0167 | 0.92 | 6.985 | 36 |
| 13 | Cl 5 | 0.0200 0.0001 0.0000 | 0.38 | 1.813 | 35 |
| 14 | Cl 5 | −0.0055 0.0192 0.0000 | 0.28 | 2.030 | 36 |
| 15 | Cl 5 | −0.0040 −0.0103 0.0167 | 1.17 | 6.570 | 39 |
| 16 | Cl 7 | 0.0200 0.0001 0.0000 | 0.49 | 3.742 | 37 |
| 17 | Cl 7 | −0.0055 0.0192 0.0000 | 1.66 | 5.911 | 36 |
| 18 | Cl 7 | −0.0040 −0.0103 0.0167 | 0.48 | 1.918 | 35 |
| 19 | Cl 8 | 0.0200 0.0001 0.0000 | 1.14 | 7.881 | 36 |
| 20 | Cl 8 | −0.0055 0.0192 0.0000 | 0.74 | 2.672 | 36 |
| 21 | Cl 8 | −0.0040 −0.0103 0.0167 | 0.34 | 2.198 | 37 |
| 22 | Cl 9 | 0.0200 0.0001 0.0000 | 0.48 | 1.759 | 37 |
| 23 | Cl 9 | −0.0055 0.0192 0.0000 | 0.65 | 2.406 | 36 |
| 24 | Cl 9 | −0.0040 −0.0103 0.0167 | 1.20 | 6.207 | 35 |
| 25 | Cl 10 | 0.0200 0.0001 0.0000 | 0.26 | 1.559 | 40 |
| 26 | Cl 10 | −0.0055 0.0192 0.0000 | 0.82 | 5.353 | 36 |
| 27 | Cl 10 | −0.0040 −0.0103 0.0167 | 0.55 | 1.981 | 37 |
| 28 | Cl 14 | 0.0200 0.0001 0.0000 | 1.07 | 3.849 | 40 |
| 29 | Cl 14 | −0.0055 0.0192 0.0000 | 1.12 | 4.591 | 36 |
| 30 | Cl 14 | −0.0040 −0.0103 0.0167 | 0.67 | 4.273 | 39 |
| 31 | Cl 20 | 0.0200 0.0001 0.0000 | 1.23 | 7.705 | 37 |
| 32 | Cl 20 | −0.0055 0.0192 0.0000 | 0.62 | 2.145 | 38 |
| 33 | Cl 20 | −0.0040 −0.0103 0.0167 | 0.29 | 2.112 | 35 |
| 34 | Cl 22 | 0.0200 0.0001 0.0000 | 0.15 | 1.728 | 35 |
| 35 | Cl 22 | −0.0055 0.0192 0.0000 | 1.06 | 4.306 | 37 |
| 36 | Cl 22 | −0.0040 −0.0103 0.0167 | 0.58 | 2.291 | 37 |
| 37 | Co 25 | 0.0200 0.0001 0.0000 | 1.95 | 10.929 | 35 |
| 38 | Co 25 | −0.0055 0.0192 0.0000 | 1.53 | 8.320 | 35 |
| 39 | Co 25 | −0.0040 −0.0103 0.0167 | 2.01 | 10.118 | 36 |
| 40 | Co 26 | 0.0200 0.0001 0.0000 | 2.18 | 11.321 | 37 |
| 41 | Co 26 | −0.0055 0.0192 0.0000 | 2.22 | 9.119 | 37 |
| 42 | Co 26 | −0.0040 −0.0103 0.0167 | 2.11 | 10.471 | 36 |
| 43 | Rb 29 | 0.0200 0.0001 0.0000 | 0.47 | 1.712 | 35 |
| 44 | Rb 29 | −0.0055 0.0192 0.0000 | 0.35 | 1.963 | 36 |
| 45 | Rb 29 | −0.0040 −0.0103 0.0167 | 0.32 | 1.802 | 36 |
| 46 | Rb 30 | 0.0200 0.0001 0.0000 | 0.29 | 1.791 | 37 |
| 47 | Rb 30 | −0.0055 0.0192 0.0000 | 0.28 | 1.468 | 36 |
| 48 | Rb 30 | −0.0040 −0.0103 0.0167 | 0.26 | 1.029 | 37 |
| 49 | Cs 33 | 0.0200 0.0001 0.0000 | 0.45 | 1.842 | 39 |
| 50 | Cs 33 | −0.0055 0.0192 0.0000 | 0.56 | 2.180 | 36 |
| 51 | Cs 33 | −0.0040 −0.0103 0.0167 | 0.25 | 1.863 | 35 |
| 52 | Cs 34 | 0.0200 0.0001 0.0000 | 0.33 | 1.517 | 36 |
| 53 | Cs 34 | −0.0055 0.0192 0.0000 | 0.39 | 1.913 | 38 |
| 54 | Cs 34 | −0.0040 −0.0103 0.0167 | 0.39 | 1.649 | 36 |
| 55 | Tl 37 | 0.0200 0.0001 0.0000 | 0.22 | 1.685 | 36 |
| 56 | Tl 37 | −0.0055 0.0192 0.0000 | 0.40 | 1.077 | 37 |
| 57 | Tl 37 | −0.0040 −0.0103 0.0167 | 0.30 | 1.337 | 36 |
| 58 | Tl 39 | 0.0200 0.0001 0.0000 | 0.92 | 4.635 | 35 |
| 59 | Tl 39 | −0.0055 0.0192 0.0000 | 1.84 | 9.200 | 35 |
| 60 | Tl 39 | −0.0040 −0.0103 0.0167 | 2.29 | 11.491 | 35 |
| 61 | Tl 40 | 0.0200 0.0001 0.0000 | 1.00 | 5.015 | 37 |
| 62 | Tl 40 | −0.0055 0.0192 0.0000 | 1.56 | 7.850 | 37 |
| 63 | Tl 40 | −0.0040 −0.0103 0.0167 | 2.40 | 11.993 | 38 |
| 64 | Cl 1 | −0.0200 −0.0001 −0.0000 | 0.45 | 2.279 | 35 |
| 65 | Cl 1 | 0.0055 −0.0192 −0.0000 | 0.48 | 2.247 | 35 |
| 66 | Cl 1 | 0.0040 0.0103 −0.0167 | 1.37 | 8.230 | 35 |
| 67 | Cl 2 | −0.0200 −0.0001 −0.0000 | 0.41 | 3.587 | 37 |
| 68 | Cl 2 | 0.0055 −0.0192 −0.0000 | 0.64 | 4.574 | 35 |
| 69 | Cl 2 | 0.0040 0.0103 −0.0167 | 1.11 | 4.006 | 36 |
| 70 | Cl 3 | −0.0200 −0.0001 −0.0000 | 0.67 | 4.124 | 37 |
| 71 | Cl 3 | 0.0055 −0.0192 −0.0000 | 1.71 | 6.066 | 36 |
| 72 | Cl 3 | 0.0040 0.0103 −0.0167 | 0.44 | 1.882 | 36 |
| 73 | Cl 4 | −0.0200 −0.0001 −0.0000 | 0.46 | 2.180 | 37 |
| 74 | Cl 4 | 0.0055 −0.0192 −0.0000 | 0.20 | 2.125 | 37 |
| 75 | Cl 4 | 0.0040 0.0103 −0.0167 | 1.97 | 7.512 | 38 |
| 76 | Cl 5 | −0.0200 −0.0001 −0.0000 | 0.34 | 1.790 | 35 |
| 77 | Cl 5 | 0.0055 −0.0192 −0.0000 | 0.53 | 1.984 | 36 |
| 78 | Cl 5 | 0.0040 0.0103 −0.0167 | 1.38 | 6.194 | 36 |
| 79 | Cl 7 | −0.0200 −0.0001 −0.0000 | 0.96 | 3.553 | 36 |
| 80 | Cl 7 | 0.0055 −0.0192 −0.0000 | 0.63 | 5.602 | 36 |
| 81 | Cl 7 | 0.0040 0.0103 −0.0167 | 0.28 | 1.869 | 36 |
| 82 | Cl 8 | −0.0200 −0.0001 −0.0000 | 2.11 | 8.408 | 35 |
| 83 | Cl 8 | 0.0055 −0.0192 −0.0000 | 0.33 | 2.703 | 37 |
| 84 | Cl 8 | 0.0040 0.0103 −0.0167 | 0.52 | 2.122 | 37 |
| 85 | Cl 9 | −0.0200 −0.0001 −0.0000 | 0.23 | 1.769 | 38 |
| 86 | Cl 9 | 0.0055 −0.0192 −0.0000 | 0.30 | 2.394 | 36 |
| 87 | Cl 9 | 0.0040 0.0103 −0.0167 | 1.36 | 6.632 | 38 |
| 88 | Cl 10 | −0.0200 −0.0001 −0.0000 | 0.36 | 1.557 | 36 |
| 89 | Cl 10 | 0.0055 −0.0192 −0.0000 | 1.27 | 5.135 | 36 |
| 90 | Cl 10 | 0.0040 0.0103 −0.0167 | 0.24 | 1.980 | 37 |
| 91 | Cl 14 | −0.0200 −0.0001 −0.0000 | 0.46 | 3.796 | 38 |
| 92 | Cl 14 | 0.0055 −0.0192 −0.0000 | 0.70 | 4.530 | 35 |
| 93 | Cl 14 | 0.0040 0.0103 −0.0167 | 1.04 | 4.336 | 35 |
| 94 | Cl 20 | −0.0200 −0.0001 −0.0000 | 1.95 | 8.266 | 36 |
| 95 | Cl 20 | 0.0055 −0.0192 −0.0000 | 0.26 | 2.237 | 37 |
| 96 | Cl 20 | 0.0040 0.0103 −0.0167 | 0.54 | 2.074 | 36 |
| 97 | Cl 22 | −0.0200 −0.0001 −0.0000 | 0.54 | 1.748 | 36 |
| 98 | Cl 22 | 0.0055 −0.0192 −0.0000 | 0.62 | 4.077 | 35 |
| 99 | Cl 22 | 0.0040 0.0103 −0.0167 | 0.34 | 2.320 | 39 |
| 100 | Co 25 | −0.0200 −0.0001 −0.0000 | 2.27 | 10.776 | 38 |
| 101 | Co 25 | 0.0055 −0.0192 −0.0000 | 1.96 | 9.533 | 36 |
| 102 | Co 25 | 0.0040 0.0103 −0.0167 | 1.89 | 9.494 | 35 |
| 103 | Co 26 | −0.0200 −0.0001 −0.0000 | 2.09 | 10.415 | 36 |
| 104 | Co 26 | 0.0055 −0.0192 −0.0000 | 1.59 | 10.122 | 39 |
| 105 | Co 26 | 0.0040 0.0103 −0.0167 | 2.13 | 10.701 | 36 |
| 106 | Rb 29 | −0.0200 −0.0001 −0.0000 | 0.21 | 1.709 | 37 |
| 107 | Rb 29 | 0.0055 −0.0192 −0.0000 | 0.42 | 1.942 | 36 |
| 108 | Rb 29 | 0.0040 0.0103 −0.0167 | 0.40 | 1.824 | 36 |
| 109 | Rb 30 | −0.0200 −0.0001 −0.0000 | 0.42 | 1.771 | 37 |
| 110 | Rb 30 | 0.0055 −0.0192 −0.0000 | 0.30 | 1.472 | 36 |
| 111 | Rb 30 | 0.0040 0.0103 −0.0167 | 0.15 | 1.041 | 36 |
| 112 | Cs 33 | −0.0200 −0.0001 −0.0000 | 0.29 | 1.840 | 35 |
| 113 | Cs 33 | 0.0055 −0.0192 −0.0000 | 0.30 | 2.154 | 40 |
| 114 | Cs 33 | 0.0040 0.0103 −0.0167 | 0.50 | 1.863 | 35 |
| 115 | Cs 34 | −0.0200 −0.0001 −0.0000 | 0.27 | 1.489 | 37 |
| 116 | Cs 34 | 0.0055 −0.0192 −0.0000 | 0.36 | 1.898 | 37 |
| 117 | Cs 34 | 0.0040 0.0103 −0.0167 | 0.27 | 1.665 | 35 |
| 118 | Tl 37 | −0.0200 −0.0001 −0.0000 | 0.43 | 1.621 | 36 |
| 119 | Tl 37 | 0.0055 −0.0192 −0.0000 | 0.02 | 1.037 | 37 |
| 120 | Tl 37 | 0.0040 0.0103 −0.0167 | 0.24 | 1.374 | 37 |
| 121 | Tl 39 | −0.0200 −0.0001 −0.0000 | 0.92 | 4.633 | 36 |
| 122 | Tl 39 | 0.0055 −0.0192 −0.0000 | 1.84 | 9.199 | 35 |
| 123 | Tl 39 | 0.0040 0.0103 −0.0167 | 2.29 | 11.494 | 38 |
| 124 | Tl 40 | −0.0200 −0.0001 −0.0000 | 1.00 | 5.016 | 37 |
| 125 | Tl 40 | 0.0055 −0.0192 −0.0000 | 1.57 | 7.849 | 37 |
| 126 | Tl 40 | 0.0040 0.0103 −0.0167 | 2.40 | 11.993 | 36 |

## The run that the report quotes

```
DAV:  31    -0.635995151195E+03   -0.10119E-04   -0.39031E-05  9256   0.645E-02    0.187E-01
DAV:  32    -0.635995153279E+03   -0.20841E-05   -0.23828E-05  7584   0.516E-02    0.986E-02
DAV:  33    -0.635995153219E+03    0.60420E-07   -0.20131E-05  6840   0.524E-02    0.279E-02
DAV:  34    -0.635995155264E+03   -0.20447E-05   -0.16994E-05  7776   0.401E-02    0.488E-02
DAV:  35    -0.635995157164E+03   -0.19001E-05   -0.12034E-05  7592   0.349E-02    0.275E-02
DAV:  36    -0.635995158553E+03   -0.13892E-05   -0.69073E-06  6640   0.255E-02    0.182E-02
DAV:  37    -0.635995159113E+03   -0.56009E-06   -0.44620E-06  6128   0.255E-02
   1 F= -.63599516E+03 E0= -.63599516E+03  d E =-.334413E-29  mag=    12.0000
```

```
  FREE ENERGIE OF THE ION-ELECTRON SYSTEM (eV)
  ---------------------------------------------------
  free  energy   TOTEN  =      -635.99515911 eV

  energy  without entropy=     -635.99515911  energy(sigma->0) =     -635.99515911
 POSITION                                       TOTAL-FORCE (eV/Angst)
 -----------------------------------------------------------------------------------
      3.68936      3.49699      7.00866         0.010106      0.007402     -0.030430
      2.17329      0.81626      9.29739         0.031979      0.034510     -0.000783
      2.29256      4.33606     10.11330         0.016489     -0.006967     -0.003705
      5.32537     -1.34432      8.37328         0.001366     -0.010215      0.024980
      6.07211      8.75536      2.64145         0.000081      0.006072      0.010491
      2.62469      4.17414      0.87844         0.014876      0.018421     -0.003507
      6.51714     -2.36759      5.21885         0.012890     -0.022575     -0.016564
      5.50778      2.20275      9.80925         0.159257     -0.028886      0.050063
      5.22391     -0.50895      2.48441        -0.007361     -0.010817     -0.004614
      5.24329      5.79568      4.45348         0.002925      0.012951     -0.000809
     -0.70980      2.78765      0.36658        -0.023977      0.005587     -0.009124
     -0.44531     -0.80528      5.72235        -0.002970     -0.014372      0.000079
     -0.52739      6.33471      1.80255        -0.000864      0.012922     -0.026088
     -1.97332      3.79578      4.24891        -0.016538     -0.016217     -0.002058
     -1.71916      7.35798      4.95698        -0.012305      0.022194      0.016056
      1.10862      1.49340      3.16717         0.000583     -0.002622      0.017863
     -0.42593      5.49934      7.69142         0.004582      0.010764      0.004995
      6.77130      1.19461      5.92692         0.016031      0.017395      0.003527
      2.50542      0.65433      0.06253         0.006768     -0.025700     -0.017372
      1.42869      5.28692      4.65902         0.018787     -0.005583      0.008965
     -1.27413     -3.76497      7.53438         0.000944     -0.006942     -0.011315
     -1.25876      2.60862      9.59598         0.006016     -0.008716     -0.009988
      3.36929     -0.29652      5.51681        -0.017389      0.004856     -0.009424
      6.05674      2.38178      0.57985        -0.010869      0.009185      0.010409
      5.46282     -0.58964      6.23419         0.008008      0.005133      0.004871
      3.47039      2.65446      9.07820        -0.226371     -0.012288     -0.019385
      1.34759      2.33602      1.09766        -0.000465      0.021309      0.012682
     -0.66484      5.58003      3.94164        -0.009209     -0.007646     -0.004687
     -1.13195      9.59250      2.55365        -0.004161      0.001042      0.004350
      8.33422      0.84242      2.92486         0.002529      0.000318     -0.004361
     -3.53624      4.14797      7.25097         0.000875      0.001433     -0.001496
      5.92993     -4.60210      7.62218         0.005243     -0.000883      0.001029
      2.85974      7.31488      2.16867        -0.002061     -0.007520     -0.001658
      0.50140      2.34528      6.45222         0.001710     -0.001570      0.001487
      4.29658      2.64511      3.72361         0.001657      0.000283      0.003077
      1.93824     -2.32448      8.00716         0.004238      0.010141     -0.000336
      6.93969      5.88549      1.14765        -0.002310     -0.016230     -0.002819
     -2.14171     -0.89510      9.02818        -0.002438      0.006168      0.005438
     -1.21332     -3.12567      5.06981         0.000400      0.000406      0.000803
      5.21480      0.02367      0.00800         0.010949     -0.002743     -0.000640
 -----------------------------------------------------------------------------------
    total drift:                               -0.002723      0.009890      0.000406
```

## Frequencies at the wave vectors that the supercell holds, in THz
